# Ordering by a cluster expansion and Monte Carlo: Ca5Mg4H14S2

DFT here is VASP in r²SCAN+rVV10.

## The cells

The lattice of Ca5Mg4H14S2 (F3), in its primitive cell (Å, degrees and fractional coordinates), with the shared sites' fillings Mg 0.444, Ca 0.556
P1; a 7.162, b 8.925, c 10.099, α 82.2, β 80.1, γ 79.0
S 0.282 0.931 0.858
S 0.838 0.519 0.027
Mg/Ca 0.934 0.041 0.405
Mg/Ca 0.930 0.073 0.073
Mg/Ca 0.757 0.409 0.506
Mg/Ca 0.558 0.732 0.949
Mg/Ca 0.081 0.371 0.209
Mg/Ca 0.387 0.711 0.631
Mg/Ca 0.732 0.725 0.280
Mg/Ca 0.037 0.100 0.705
Mg/Ca 0.670 0.375 0.860
H 0.649 0.690 0.517
H 0.947 0.803 0.395
H 0.851 0.226 0.255
H 0.624 0.647 0.766
H 0.482 0.826 0.127
H 0.850 0.500 0.330
H 0.549 0.255 0.449
H 0.324 0.078 0.574
H 0.483 0.455 0.639
H 0.029 0.231 0.459
H 0.760 0.224 0.663
H 0.993 0.792 0.137
H 0.163 0.218 0.057
H 0.136 0.996 0.233
S 0.775 0.936 0.871
S 0.343 0.518 0.025
Mg/Ca 0.453 0.047 0.398
Mg/Ca 0.441 0.077 0.056
Mg/Ca 0.264 0.403 0.509
Mg/Ca 0.058 0.728 0.945
Mg/Ca 0.575 0.374 0.207
Mg/Ca 0.891 0.728 0.614
Mg/Ca 0.231 0.724 0.285
Mg/Ca 0.532 0.098 0.706
Mg/Ca 0.167 0.366 0.872
H 0.217 0.281 0.695
H 0.209 0.641 0.516
H 0.366 0.221 0.258
H 0.130 0.626 0.765
H 0.050 0.928 0.582
H 0.191 0.485 0.326
H 0.915 0.483 0.623
H 0.680 0.976 0.539
H 0.949 0.230 0.872
H 0.409 0.845 0.373
H 0.454 0.230 0.868
H 0.512 0.540 0.320
H 0.651 0.215 0.061
H 0.690 0.985 0.250

The last line of VASP's OSZICAR on the fine mesh, in eV for the primitive cell
F3-1, 50 atoms: 1 F= -.31353009E+03 E0= -.31353009E+03  d E =-.240797E-20
F3-5, 50 atoms: 1 F= -.31350592E+03 E0= -.31350592E+03  d E =-.104028E-15
F3-15, 50 atoms: 1 F= -.31329711E+03 E0= -.31329711E+03  d E =-.714372E-28
F3-53, 50 atoms: 1 F= -.31307466E+03 E0= -.31307466E+03  d E =-.523316E-40
O5, 50 atoms: 1 F= -.31286741E+03 E0= -.31286741E+03  d E =-.593548E-14
O6, 50 atoms: 1 F= -.31241823E+03 E0= -.31241823E+03  d E =-.172620E-20
O7, 50 atoms: 1 F= -.31235828E+03 E0= -.31235828E+03  d E =-.603089E-41
O8, 50 atoms: 1 F= -.31235597E+03 E0= -.31235597E+03  d E =-.149844E-12
O9, 50 atoms: 1 F= -.31225553E+03 E0= -.31225553E+03  d E =-.553500E-37
O10, 50 atoms: 1 F= -.31205723E+03 E0= -.31205723E+03  d E =-.382564E-40
O11, 50 atoms: 1 F= -.31204588E+03 E0= -.31204588E+03  d E =-.290150E-12
O12, 50 atoms: 1 F= -.31162479E+03 E0= -.31162479E+03  d E =-.347769E-14
O13, 50 atoms: 1 F= -.31143724E+03 E0= -.31143724E+03  d E =-.819026E-17
O14, 50 atoms: 1 F= -.31129331E+03 E0= -.31129331E+03  d E =-.777341E-12

Orderings in DFT, in meV per atom from the lowest. Those without an earlier name are named O with their rank
| Ordering | Atoms | Space group | Volume (Å³/atom) | Gap in r²SCAN+rVV10 (eV) | DFT | Predicted with it left out |
| --- | --- | --- | --- | --- | --- | --- |
| F3-1 | 50 | P1 | 12.02 | 3.406 | 0.00 | 6.91 |
| F3-5 | 50 | P1 | 11.93 | 3.594 | 0.48 | 10.54 |
| F3-15 | 50 | P1 | 11.94 | 3.453 | 4.66 | 6.73 |
| F3-53 | 50 | P1 | 11.99 | 3.373 | 9.11 | 5.69 |
| O5 | 50 | P1 | 12.02 | 3.533 | 13.25 | 13.73 |
| O6 | 50 | P1 | 11.88 | 3.414 | 22.24 | 22.70 |
| O7 | 50 | P1 | 12.23 | 3.455 | 23.44 | 18.26 |
| O8 | 50 | P1 | 12.03 | 3.436 | 23.48 | 12.87 |
| O9 | 50 | P1 | 12.14 | 3.432 | 25.49 | 22.30 |
| O10 | 50 | P1 | 12.22 | 3.472 | 29.46 | 32.21 |
| O11 | 50 | P1 | 12.14 | 3.364 | 29.68 | 26.49 |
| O12 | 50 | P1 | 12.13 | 3.320 | 38.11 | 37.25 |
| O13 | 50 | P1 | 12.40 | 3.365 | 41.86 | 42.04 |
| O14 | 50 | P1 | 12.46 | 3.375 | 44.74 | 50.86 |

## The lowest new orderings as DFT relaxed them

O5: a 7.287, b 8.806, c 9.775, α 82.7, β 79.9, γ 77.8
S 0.270 0.924 0.872
S 0.838 0.519 0.025
Ca 0.882 0.055 0.418
Ca 0.945 0.070 0.048
Mg 0.728 0.452 0.522
Mg 0.553 0.722 0.953
Ca 0.090 0.350 0.216
Ca 0.377 0.760 0.629
Ca 0.715 0.738 0.283
Mg 0.084 0.126 0.670
Ca 0.664 0.381 0.837
H 0.673 0.674 0.513
H 0.938 0.799 0.399
H 0.861 0.219 0.234
H 0.608 0.653 0.770
H 0.489 0.805 0.136
H 0.842 0.472 0.343
H 0.524 0.255 0.442
H 0.354 0.049 0.594
H 0.488 0.468 0.638
H 0.110 0.195 0.448
H 0.770 0.213 0.620
H 0.988 0.796 0.135
H 0.162 0.229 0.020
H 0.149 0.008 0.225
S 0.768 0.919 0.878
S 0.337 0.521 0.027
Mg 0.391 0.079 0.398
Ca 0.439 0.068 0.050
Mg 0.313 0.436 0.514
Mg 0.055 0.717 0.954
Ca 0.581 0.366 0.214
Ca 0.886 0.725 0.640
Ca 0.231 0.731 0.280
Mg 0.549 0.072 0.708
Mg 0.151 0.377 0.859
H 0.213 0.313 0.667
H 0.195 0.647 0.523
H 0.373 0.207 0.231
H 0.128 0.614 0.777
H 0.059 0.936 0.596
H 0.229 0.466 0.341
H 0.879 0.465 0.655
H 0.676 0.939 0.573
H 0.964 0.230 0.836
H 0.402 0.860 0.397
H 0.449 0.227 0.833
H 0.503 0.564 0.358
H 0.657 0.219 0.034
H 0.664 0.012 0.270
Energy 13.25 meV per atom.

O6: a 7.135, b 8.729, c 9.865, α 83.0, β 82.1, γ 78.7
S 0.260 0.931 0.875
S 0.833 0.524 0.034
Mg 0.937 0.032 0.405
Ca 0.931 0.069 0.063
Ca 0.718 0.405 0.491
Mg 0.551 0.735 0.948
Ca 0.094 0.335 0.219
Ca 0.365 0.751 0.629
Ca 0.737 0.734 0.273
Mg 0.011 0.094 0.718
Ca 0.658 0.388 0.842
H 0.665 0.668 0.509
H 0.956 0.812 0.391
H 0.781 0.263 0.287
H 0.609 0.658 0.769
H 0.490 0.849 0.121
H 0.952 0.522 0.361
H 0.496 0.244 0.488
H 0.402 0.995 0.580
H 0.433 0.457 0.662
H 0.022 0.230 0.454
H 0.745 0.222 0.669
H 0.997 0.804 0.130
H 0.183 0.208 0.038
H 0.103 0.047 0.244
S 0.763 0.933 0.863
S 0.338 0.530 0.025
Mg 0.499 0.049 0.396
Mg 0.444 0.081 0.023
Ca 0.206 0.404 0.516
Mg 0.047 0.728 0.950
Mg 0.552 0.373 0.197
Ca 0.877 0.743 0.624
Ca 0.245 0.719 0.272
Mg 0.515 0.111 0.685
Ca 0.157 0.382 0.850
H 0.213 0.223 0.684
H 0.192 0.653 0.505
H 0.395 0.184 0.241
H 0.108 0.649 0.770
H 0.063 0.941 0.586
H 0.290 0.445 0.305
H 0.921 0.462 0.662
H 0.722 0.999 0.530
H 0.937 0.228 0.866
H 0.427 0.851 0.379
H 0.449 0.223 0.849
H 0.553 0.546 0.314
H 0.635 0.218 0.048
H 0.723 0.996 0.263
Energy 22.24 meV per atom.

## Every temperature

Canonical Monte Carlo (mchammer), cooling 16 boxes of 6×4×4 cells with 1728 shared sites, for about 78 kept sweeps at each temperature. Energies are from the lowest ordering in DFT, and ± is the standard error over the boxes. Vibrations are left out. The random limit has 49.94 meV per atom (its height over the lowest ordering's fitted energy varies by ± 4.29 over refits), and an entropy of 0.2473 k per atom, from which the rest is integrated. Its error grows on cooling, and can take it below zero
| T (K) | Energy (meV/atom) | Heat capacity (k per shared site) | Entropy (k/atom) | Free energy (meV/atom) |
| --- | --- | --- | --- | --- |
| 40000 | 47.29 ± 0.05 | 0.002 ± 0.000 | 0.2469 | −803.84 |
| 16000 | 43.49 ± 0.07 | 0.014 ± 0.001 | 0.2450 | −294.30 |
| 9000 | 38.26 ± 0.05 | 0.045 ± 0.003 | 0.2397 | −147.66 |
| 6000 | 32.06 ± 0.08 | 0.097 ± 0.004 | 0.2297 | −86.72 |
| 4000 | 23.97 ± 0.06 | 0.177 ± 0.009 | 0.2102 | −48.48 |
| 3000 | 17.57 ± 0.06 | 0.222 ± 0.012 | 0.1885 | −31.16 |
| 2400 | 12.99 ± 0.03 | 0.253 ± 0.007 | 0.1686 | −21.88 |
| 2294 | 12.19 ± 0.02 | 0.248 ± 0.010 | 0.1646 | −20.35 |
| 2206 | 11.49 ± 0.02 | 0.253 ± 0.008 | 0.1610 | −19.12 |
| 2117 | 10.76 ± 0.02 | 0.264 ± 0.009 | 0.1571 | −17.90 |
| 2000 | 9.81 ± 0.02 | 0.261 ± 0.007 | 0.1518 | −16.34 |
| 1941 | 9.29 ± 0.02 | 0.284 ± 0.008 | 0.1487 | −15.58 |
| 1853 | 8.56 ± 0.02 | 0.259 ± 0.007 | 0.1442 | −14.47 |
| 1764 | 7.80 ± 0.02 | 0.254 ± 0.005 | 0.1394 | −13.38 |
| 1700 | 7.27 ± 0.02 | 0.259 ± 0.009 | 0.1357 | −12.62 |
| 1588 | 6.37 ± 0.01 | 0.277 ± 0.008 | 0.1294 | −11.34 |
| 1500 | 5.58 ± 0.02 | 0.279 ± 0.008 | 0.1235 | −10.38 |
| 1450 | 5.19 ± 0.02 | 0.269 ± 0.013 | 0.1204 | −9.85 |
| 1412 | 4.87 ± 0.01 | 0.260 ± 0.006 | 0.1178 | −9.46 |
| 1200 | 3.20 ± 0.02 | 0.220 ± 0.010 | 0.1028 | −7.44 |
| 1050 | 2.07 ± 0.02 | 0.210 ± 0.014 | 0.0912 | −6.18 |
| 900 | 1.14 ± 0.02 | 0.174 ± 0.011 | 0.0800 | −5.07 |
| 780 | 0.52 ± 0.02 | 0.131 ± 0.009 | 0.0714 | −4.28 |
| 680 | 0.06 ± 0.01 | 0.110 ± 0.012 | 0.0641 | −3.69 |
| 600 | −0.24 ± 0.01 | 0.112 ± 0.010 | 0.0587 | −3.27 |
| 520 | −0.47 ± 0.01 | 0.088 ± 0.007 | 0.0538 | −2.88 |
| 450 | −0.66 ± 0.01 | 0.068 ± 0.007 | 0.0493 | −2.57 |
| 390 | −0.80 ± 0.01 | 0.053 ± 0.003 | 0.0454 | −2.32 |
| 340 | −0.88 ± 0.01 | 0.055 ± 0.004 | 0.0426 | −2.13 |
| 300 | −0.96 ± 0.01 | 0.050 ± 0.004 | 0.0397 | −1.99 |
| 260 | −1.03 ± 0.00 | 0.046 ± 0.004 | 0.0368 | −1.86 |
| 225 | −1.08 ± 0.00 | 0.047 ± 0.005 | 0.0344 | −1.75 |
| 195 | −1.13 ± 0.00 | 0.039 ± 0.004 | 0.0320 | −1.67 |
| 170 | −1.17 ± 0.00 | 0.037 ± 0.005 | 0.0292 | −1.60 |
| 145 | −1.21 ± 0.00 | 0.029 ± 0.003 | 0.0266 | −1.54 |
| 125 | −1.24 ± 0.00 | 0.031 ± 0.003 | 0.0241 | −1.49 |
| 105 | −1.27 ± 0.00 | 0.029 ± 0.004 | 0.0208 | −1.46 |
| 90 | −1.29 ± 0.00 | 0.027 ± 0.006 | 0.0182 | −1.43 |
| 75 | −1.31 ± 0.00 | 0.035 ± 0.007 | 0.0151 | −1.41 |
| 62 | −1.33 ± 0.00 | 0.013 ± 0.002 | 0.0123 | −1.39 |
| 50 | −1.34 ± 0.00 | 0.014 ± 0.003 | 0.0106 | −1.38 |
| 40 | −1.34 ± 0.00 | 0.010 ± 0.004 | 0.0088 | −1.37 |

Order of Mg/Ca in those boxes. α is the Warren–Cowley parameter of a shell, with its number of neighbours: negative where unlike neighbours are commoner than by chance. The strongest wave's share of the occupations' variance, and the correlation beyond a quarter of the box along each axis (a root mean square), are near 0 without long-range order. Both leave out the order that comes from each element's preference for kinds of site, which the next table has, so they are also 0 in a crystal that is fully ordered in that way
| T (K) | α at 3.64 Å (11.4) | α at 4.30 Å (0.222) | α at 4.59 Å (0.556) | Strongest wave | Far along a | Far along b | Far along c |
| --- | --- | --- | --- | --- | --- | --- | --- |
| 40000 | −0.003 | 0.007 | −0.002 | 0.033 | 0.03 | 0.03 | 0.03 |
| 16000 | −0.009 | 0.008 | −0.005 | 0.033 | 0.03 | 0.03 | 0.03 |
| 9000 | −0.015 | 0.010 | −0.022 | 0.032 | 0.03 | 0.03 | 0.03 |
| 6000 | −0.020 | 0.023 | −0.026 | 0.031 | 0.03 | 0.02 | 0.02 |
| 4000 | −0.030 | −0.007 | −0.035 | 0.028 | 0.02 | 0.02 | 0.02 |
| 3000 | −0.037 | −0.057 | −0.040 | 0.025 | 0.02 | 0.02 | 0.02 |
| 2400 | −0.043 | −0.124 | −0.029 | 0.023 | 0.02 | 0.02 | 0.02 |
| 2294 | −0.044 | −0.142 | −0.026 | 0.022 | 0.02 | 0.02 | 0.02 |
| 2206 | −0.046 | −0.162 | −0.018 | 0.022 | 0.02 | 0.02 | 0.02 |
| 2117 | −0.046 | −0.173 | −0.018 | 0.022 | 0.02 | 0.02 | 0.02 |
| 2000 | −0.048 | −0.194 | −0.011 | 0.021 | 0.02 | 0.02 | 0.02 |
| 1941 | −0.048 | −0.209 | −0.007 | 0.021 | 0.02 | 0.02 | 0.02 |
| 1853 | −0.049 | −0.228 | 0.000 | 0.020 | 0.02 | 0.02 | 0.02 |
| 1764 | −0.050 | −0.255 | 0.010 | 0.020 | 0.02 | 0.02 | 0.02 |
| 1700 | −0.051 | −0.274 | 0.017 | 0.019 | 0.02 | 0.02 | 0.02 |
| 1588 | −0.052 | −0.307 | 0.029 | 0.018 | 0.02 | 0.02 | 0.02 |
| 1500 | −0.053 | −0.341 | 0.041 | 0.018 | 0.02 | 0.02 | 0.02 |
| 1450 | −0.054 | −0.357 | 0.049 | 0.017 | 0.02 | 0.02 | 0.02 |
| 1412 | −0.054 | −0.373 | 0.054 | 0.017 | 0.02 | 0.02 | 0.02 |
| 1200 | −0.056 | −0.464 | 0.095 | 0.015 | 0.01 | 0.01 | 0.01 |
| 1050 | −0.057 | −0.539 | 0.128 | 0.014 | 0.01 | 0.01 | 0.01 |
| 900 | −0.057 | −0.623 | 0.163 | 0.013 | 0.01 | 0.01 | 0.01 |
| 780 | −0.057 | −0.694 | 0.190 | 0.012 | 0.01 | 0.01 | 0.01 |
| 680 | −0.058 | −0.753 | 0.216 | 0.011 | 0.01 | 0.01 | 0.01 |
| 600 | −0.058 | −0.794 | 0.232 | 0.010 | 0.01 | 0.01 | 0.01 |
| 520 | −0.058 | −0.839 | 0.250 | 0.010 | 0.01 | 0.01 | 0.01 |
| 450 | −0.058 | −0.867 | 0.260 | 0.010 | 0.01 | 0.01 | 0.01 |
| 390 | −0.058 | −0.891 | 0.271 | 0.009 | 0.01 | 0.01 | 0.01 |
| 340 | −0.060 | −0.906 | 0.274 | 0.009 | 0.01 | 0.01 | 0.01 |
| 300 | −0.061 | −0.918 | 0.277 | 0.009 | 0.01 | 0.01 | 0.01 |
| 260 | −0.063 | −0.930 | 0.278 | 0.009 | 0.01 | 0.01 | 0.01 |
| 225 | −0.063 | −0.936 | 0.277 | 0.009 | 0.01 | 0.01 | 0.01 |
| 195 | −0.065 | −0.936 | 0.276 | 0.009 | 0.01 | 0.01 | 0.01 |
| 170 | −0.065 | −0.937 | 0.270 | 0.009 | 0.01 | 0.01 | 0.01 |
| 145 | −0.066 | −0.941 | 0.266 | 0.009 | 0.01 | 0.01 | 0.01 |
| 125 | −0.067 | −0.957 | 0.256 | 0.008 | 0.01 | 0.01 | 0.01 |
| 105 | −0.069 | −0.970 | 0.246 | 0.007 | 0.01 | 0.01 | 0.01 |
| 90 | −0.070 | −0.969 | 0.240 | 0.007 | 0.01 | 0.01 | 0.01 |
| 75 | −0.071 | −0.971 | 0.229 | 0.006 | 0.01 | 0.01 | 0.01 |
| 62 | −0.071 | −0.976 | 0.220 | 0.005 | 0.01 | 0.01 | 0.01 |
| 50 | −0.071 | −0.979 | 0.215 | 0.005 | 0.01 | 0.01 | 0.00 |
| 40 | −0.071 | −0.980 | 0.211 | 0.005 | 0.00 | 0.01 | 0.00 |

The three sizes side by side, as 4×2×2 / 4×4×2 / 6×4×4 cells, with about 1792 / 414 / 78 kept sweeps at each temperature. A larger box whose energy stays above a smaller one's may have fallen out of equilibrium, and its entropy is then too high
| T (K) | Energy (meV/atom) | Heat capacity (k per shared site) | Strongest wave of Mg/Ca |
| --- | --- | --- | --- |
| 40000 | 47.39 / 47.41 / 47.29 | 0.00 / 0.00 / 0.00 | 0.16 / 0.09 / 0.03 |
| 16000 | 43.42 / 43.41 / 43.49 | 0.01 / 0.01 / 0.01 | 0.16 / 0.09 / 0.03 |
| 9000 | 38.10 / 38.15 / 38.26 | 0.04 / 0.04 / 0.04 | 0.15 / 0.09 / 0.03 |
| 6000 | 32.13 / 32.02 / 32.06 | 0.09 / 0.10 / 0.10 | 0.14 / 0.08 / 0.03 |
| 4000 | 23.92 / 23.88 / 23.97 | 0.17 / 0.18 / 0.18 | 0.13 / 0.07 / 0.03 |
| 3000 | 17.53 / 17.52 / 17.57 | 0.23 / 0.23 / 0.22 | 0.12 / 0.07 / 0.03 |
| 2400 | 12.96 / 13.06 / 12.99 | 0.26 / 0.26 / 0.25 | 0.11 / 0.06 / 0.02 |
| 2294 | 12.16 / 12.20 / 12.19 | 0.26 / 0.26 / 0.25 | 0.10 / 0.06 / 0.02 |
| 2206 | 11.40 / 11.44 / 11.49 | 0.26 / 0.26 / 0.25 | 0.10 / 0.06 / 0.02 |
| 2117 | 10.70 / 10.69 / 10.76 | 0.26 / 0.27 / 0.26 | 0.10 / 0.06 / 0.02 |
| 2000 | 9.70 / 9.77 / 9.81 | 0.27 / 0.26 / 0.26 | 0.09 / 0.06 / 0.02 |
| 1941 | 9.31 / 9.25 / 9.29 | 0.27 / 0.27 / 0.28 | 0.09 / 0.05 / 0.02 |
| 1853 | 8.51 / 8.53 / 8.56 | 0.27 / 0.27 / 0.26 | 0.09 / 0.05 / 0.02 |
| 1764 | 7.78 / 7.79 / 7.80 | 0.27 / 0.27 / 0.25 | 0.09 / 0.05 / 0.02 |
| 1700 | 7.25 / 7.27 / 7.27 | 0.27 / 0.27 / 0.26 | 0.09 / 0.05 / 0.02 |
| 1588 | 6.34 / 6.32 / 6.37 | 0.27 / 0.26 / 0.28 | 0.08 / 0.05 / 0.02 |
| 1500 | 5.51 / 5.57 / 5.58 | 0.27 / 0.27 / 0.28 | 0.08 / 0.05 / 0.02 |
| 1450 | 5.12 / 5.18 / 5.19 | 0.27 / 0.27 / 0.27 | 0.08 / 0.04 / 0.02 |
| 1412 | 4.83 / 4.85 / 4.87 | 0.26 / 0.26 / 0.26 | 0.08 / 0.04 / 0.02 |
| 1200 | 3.11 / 3.14 / 3.20 | 0.24 / 0.25 / 0.22 | 0.07 / 0.04 / 0.02 |
| 1050 | 2.10 / 2.08 / 2.07 | 0.22 / 0.22 / 0.21 | 0.06 / 0.04 / 0.01 |
| 900 | 1.10 / 1.13 / 1.14 | 0.18 / 0.18 / 0.17 | 0.05 / 0.03 / 0.01 |
| 780 | 0.48 / 0.52 / 0.52 | 0.15 / 0.15 / 0.13 | 0.05 / 0.03 / 0.01 |
| 680 | 0.07 / 0.07 / 0.06 | 0.13 / 0.13 / 0.11 | 0.05 / 0.03 / 0.01 |
| 600 | −0.25 / −0.22 / −0.24 | 0.11 / 0.10 / 0.11 | 0.04 / 0.03 / 0.01 |
| 520 | −0.48 / −0.49 / −0.47 | 0.09 / 0.09 / 0.09 | 0.04 / 0.02 / 0.01 |
| 450 | −0.67 / −0.67 / −0.66 | 0.07 / 0.07 / 0.07 | 0.04 / 0.02 / 0.01 |
| 390 | −0.80 / −0.80 / −0.80 | 0.06 / 0.06 / 0.05 | 0.04 / 0.02 / 0.01 |
| 340 | −0.89 / −0.91 / −0.88 | 0.06 / 0.06 / 0.05 | 0.04 / 0.02 / 0.01 |
| 300 | −0.97 / −0.96 / −0.96 | 0.05 / 0.05 / 0.05 | 0.03 / 0.02 / 0.01 |
| 260 | −1.04 / −1.03 / −1.03 | 0.05 / 0.05 / 0.05 | 0.03 / 0.02 / 0.01 |
| 225 | −1.09 / −1.09 / −1.08 | 0.05 / 0.05 / 0.05 | 0.03 / 0.02 / 0.01 |
| 195 | −1.13 / −1.13 / −1.13 | 0.05 / 0.04 / 0.04 | 0.03 / 0.02 / 0.01 |
| 170 | −1.17 / −1.17 / −1.17 | 0.05 / 0.05 / 0.04 | 0.03 / 0.02 / 0.01 |
| 145 | −1.21 / −1.21 / −1.21 | 0.05 / 0.05 / 0.03 | 0.03 / 0.02 / 0.01 |
| 125 | −1.24 / −1.24 / −1.24 | 0.06 / 0.05 / 0.03 | 0.02 / 0.02 / 0.01 |
| 105 | −1.28 / −1.28 / −1.27 | 0.06 / 0.04 / 0.03 | 0.02 / 0.01 / 0.01 |
| 90 | −1.30 / −1.30 / −1.29 | 0.06 / 0.05 / 0.03 | 0.01 / 0.01 / 0.01 |
| 75 | −1.33 / −1.32 / −1.31 | 0.06 / 0.03 / 0.03 | 0.01 / 0.01 / 0.01 |
| 62 | −1.35 / −1.34 / −1.33 | 0.04 / 0.03 / 0.01 | 0.01 / 0.01 / 0.01 |
| 50 | −1.36 / −1.35 / −1.34 | 0.02 / 0.02 / 0.01 | 0.01 / 0.01 / 0.01 |
| 40 | −1.38 / −1.35 / −1.34 | 0.01 / 0.00 / 0.01 | 0.00 / 0.01 / 0.00 |
